# Thermal conductivity of the lattice: Sr3V5F26, polymorph S10

The DFT runs are in VASP (r²SCAN+rVV10).

The nominal charges in Sr3V5F26 are Sr +2, V +4 and F -1.

Thermal conductivity of the lattice of polymorph S10, from three-phonon and isotope scattering in the learned potential (phono3py, relaxation times, with the terms between branches)
| T (K) | Mean over directions (W/(m K)) | Share from coherence between branches |
| --- | --- | --- |
| 100 | 0.954 | 24% |
| 200 | 0.778 | 50% |
| 300 | 0.765 | 63% |
| 600 | 0.776 | 80% |
| 900 | 0.792 | 86% |

At 300 K, in W/(m K)
| Mean | Error bar | Along a | Along b | Along c | Mean with 30 nm grains |
| --- | --- | --- | --- | --- | --- |
| 0.76 | ±0.09 | 0.631 | 0.836 | 0.893 | 0.740 |

Sources of the error bar of S10, added in quadrature
| Source | Arithmetic | Change (W/(m K)) |
| --- | --- | --- |
| Mesh, carried on to an endless one | (0.765 − 0.743)/(∛(160/54) − 1) | 0.050 |
| Range of the constants | 0.738 − 0.743 | −0.005 |
| The potential against DFT, in the particle part | 0.283 × (0.93²/0.90^3.5 − 1) | 0.071 |
| The potential against DFT, in the coherence | 0.482 × (1/√0.90 − 1) | 0.026 |

Diffusivity κ/C and effusivity √(κC) of S10, from the mean conductivity and the harmonic heat capacity
| T (K) | κ (W/(m K)) | C (MJ/(m³ K)) | Diffusivity (mm²/s) | Effusivity (W √s/(m² K)) |
| --- | --- | --- | --- | --- |
| 100 | 0.954 | 1.28 | 0.745 | 1100 |
| 300 | 0.765 | 2.47 | 0.310 | 1370 |
| 600 | 0.776 | 2.86 | 0.271 | 1490 |

The modes of S10 at 300 K, with medians weighted by the heat carried as particles
| Median frequency (THz) | Speed (km/s) | Lifetime (ps) | Mean free path (nm) |
| --- | --- | --- | --- |
| 1.7 | 1.30 | 0.98 | 1.1 |

Anharmonicity of S10
| T (K) | Width ÷ frequency, capped at 100%, mean by heat capacity | Heat capacity in overdamped modes | Anharmonic share of the rms force |
| --- | --- | --- | --- |
| 100 | 2.4% | 0.0% | 21% |
| 300 | 6.0% | 0.0% | 33% |
| 600 | 11.3% | 0.0% | 50% |

The potential's forces over r²SCAN+rVV10's (with parallel spins, and U = 4.50 eV on V, from the calculation of U), in a shaken cell of S10
| Part | Ratio | Rms miss |
| --- | --- | --- |
| Harmonic | 0.90 | 11% |
| Anharmonic | 0.93 | 8% |

Limits and warnings
The bar is the mean's alone, and covers the mesh and the range of the third-order constants, and the potential's difference from DFT. It doesn't cover the harmonic supercell's size, four-phonon scattering, the shift of frequencies with temperature or defects, which may matter more.
The potential has no spins, so magnetic order, its heat capacity and its coupling to the lattice are left out.
In S10 50% of the rms force at 600 K isn't harmonic, so its values at that temperature and above are rough.
For Sr in S10 46% of the rms force isn't harmonic at 300 K, so that element's motion is rough from there.
No separate long-range electric term is added to the phonons, so the splitting of longitudinal from transverse optical modes is missing at Γ and rough near it.
The values are for a perfect crystal, and assume that the phase survives at each temperature.

Wall time and hardware
The test of anharmonicity, the third-order constants and phono3py's three runs, in the learned potential, for S10 (34 atoms in the cell): 960 s on one H100 and 20 CPU cores, both shared with up to five other calculations.
Three self-consistent points with forces in r²SCAN+rVV10 (VASP, without symmetry), for S10 (34 atoms in the cell): 21 min on 60 CPU cores.


The terms between branches here have Lorentzian lines, which overstate the pairs of modes that lie far apart in frequency. A rough
  test took the modes as damped oscillators instead, with 16 wave vectors, a small supercell and the widths found before. At 300 K
  it lowers the mean conductivity of S10 by 7%, or 10% in the worst direction. So the values with Lorentzians are probably too
  high by about that much, which their bars don't cover.



Further known sources of error: the mesh of k-points or wave vectors.